# Thermal expansion and heat capacity: GdTc4Pt12, polymorph F1 (part 2 of 2)

Calculated in a learned interatomic potential, except where DFT or a functional is named.

GdTc4Pt12 is treated as an alloy, with no charges.

## Ordering F1-45

The ordering (Cm, 34 atoms) was taken from DFT and relaxed again in the learned potential, since phonons need a structure at rest in the forces that are used. Its volume went from 15.409 to 15.369 Å³ per atom, a change of −0.3%, and the furthest that an atom moved within the cell was 0.046 Å. The conventional cell is then a = 16.224, b = 3.913 and c = 16.462 Å, with α = 90.0°, β = 90.0° and γ = 90.0°.

The force constants come from moving each of the 34 atoms of the primitive cell by ±0.02 Å along three axes, in a supercell of 2686 atoms whose shortest repeat is 36.6 Å. On a mesh of 16×8×4 wave vectors, which avoids Γ, the frequencies reach 6.83 THz and average 4.07 THz. The lowest is 0.26 THz, so none is imaginary.

The mesh's modes are spread as follows, per atom of the crystal. Each mode is divided among the elements by their shares of its kinetic energy.

| Frequency (THz) | All | Pt | Tc | Gd |
| --- | --- | --- | --- | --- |
| 0.23 to 0.46 | 0.0009 | 0.0007 | 0.0001 | 0.0001 |
| 0.46 to 0.68 | 0.0033 | 0.0027 | 0.0004 | 0.0002 |
| 0.68 to 0.91 | 0.0039 | 0.0032 | 0.0005 | 0.0002 |
| 0.91 to 1.14 | 0.0095 | 0.0079 | 0.0010 | 0.0006 |
| 1.14 to 1.37 | 0.0169 | 0.0141 | 0.0014 | 0.0014 |
| 1.37 to 1.59 | 0.0275 | 0.0231 | 0.0018 | 0.0025 |
| 1.59 to 1.82 | 0.0534 | 0.0453 | 0.0022 | 0.0059 |
| 1.82 to 2.05 | 0.0632 | 0.0564 | 0.0029 | 0.0040 |
| 2.05 to 2.28 | 0.0712 | 0.0653 | 0.0033 | 0.0027 |
| 2.28 to 2.50 | 0.1095 | 0.0998 | 0.0053 | 0.0044 |
| 2.50 to 2.73 | 0.1341 | 0.1216 | 0.0074 | 0.0051 |
| 2.73 to 2.96 | 0.1759 | 0.1597 | 0.0102 | 0.0061 |
| 2.96 to 3.19 | 0.2004 | 0.1805 | 0.0128 | 0.0071 |
| 3.19 to 3.41 | 0.1936 | 0.1729 | 0.0159 | 0.0049 |
| 3.41 to 3.64 | 0.1834 | 0.1615 | 0.0175 | 0.0044 |
| 3.64 to 3.87 | 0.1426 | 0.1237 | 0.0143 | 0.0046 |
| 3.87 to 4.10 | 0.1460 | 0.1212 | 0.0204 | 0.0045 |
| 4.10 to 4.32 | 0.1509 | 0.1186 | 0.0268 | 0.0055 |
| 4.32 to 4.55 | 0.1644 | 0.1189 | 0.0377 | 0.0078 |
| 4.55 to 4.78 | 0.1595 | 0.1086 | 0.0417 | 0.0091 |
| 4.78 to 5.01 | 0.1530 | 0.0995 | 0.0375 | 0.0160 |
| 5.01 to 5.23 | 0.1765 | 0.1010 | 0.0419 | 0.0336 |
| 5.23 to 5.46 | 0.1745 | 0.0904 | 0.0469 | 0.0373 |
| 5.46 to 5.69 | 0.1070 | 0.0424 | 0.0562 | 0.0084 |
| 5.69 to 5.92 | 0.0877 | 0.0223 | 0.0651 | 0.0002 |
| 5.92 to 6.15 | 0.0825 | 0.0183 | 0.0641 | 0.0001 |
| 6.15 to 6.37 | 0.0885 | 0.0165 | 0.0719 | 0.0000 |
| 6.37 to 6.60 | 0.0781 | 0.0145 | 0.0636 | 0.0000 |
| 6.60 to 6.83 | 0.0423 | 0.0069 | 0.0354 | 0.0000 |

### Heat capacity and entropy

With x = hν/kT, a mode adds k·x²eˣ/(eˣ − 1)² to the heat capacity, k[x/(eˣ − 1) − ln(1 − e⁻ˣ)] to the entropy, and hν/2 + kT ln(1 − e⁻ˣ) to the free energy. These are averaged over the mesh, and given per atom. The mean square frequency is 18.34 THz², which corresponds to a Debye temperature of (h/k)·√(5⟨ν²⟩/3) = 265 K.

| T (K) | Free energy (meV) | Energy (meV) | Entropy (k) | Cv (k) | Cv (J/(g K)) |
| --- | --- | --- | --- | --- | --- |
| 0 | 25.27 | 25.27 | 0.0000 | 0.0000 | 0.0000 |
| 30 | 25.19 | 25.52 | 0.1287 | 0.3857 | 0.0189 |
| 40 | 25.01 | 26.00 | 0.2864 | 0.7330 | 0.0359 |
| 50 | 24.68 | 26.79 | 0.4879 | 1.0821 | 0.0529 |
| 75 | 23.02 | 29.91 | 1.0665 | 1.7669 | 0.0864 |
| 100 | 20.10 | 34.20 | 1.6369 | 2.1820 | 0.1067 |
| 125 | 16.00 | 39.19 | 2.1527 | 2.4298 | 0.1188 |
| 150 | 10.86 | 44.60 | 2.6103 | 2.5840 | 0.1264 |
| 200 | −2.10 | 56.15 | 3.3800 | 2.7537 | 0.1347 |
| 250 | −18.06 | 68.22 | 4.0046 | 2.8384 | 0.1388 |
| 300 | −36.47 | 80.56 | 4.5267 | 2.8863 | 0.1412 |
| 350 | −56.96 | 93.06 | 4.9740 | 2.9158 | 0.1426 |
| 400 | −79.25 | 105.67 | 5.3647 | 2.9352 | 0.1436 |
| 450 | −103.12 | 118.35 | 5.7112 | 2.9486 | 0.1442 |
| 500 | −128.41 | 131.07 | 6.0224 | 2.9582 | 0.1447 |
| 600 | −182.71 | 156.62 | 6.5630 | 2.9709 | 0.1453 |
| 700 | −241.29 | 182.26 | 7.0216 | 2.9786 | 0.1457 |
| 800 | −303.55 | 207.95 | 7.4197 | 2.9836 | 0.1459 |
| 900 | −369.03 | 233.68 | 7.7713 | 2.9870 | 0.1461 |
| 1000 | −437.38 | 259.43 | 8.0861 | 2.9895 | 0.1462 |

### Stiffness

The cell was strained by ±0.6% in each of the six Voigt directions, with shears as engineering strains, and its atoms were relaxed each time. x, y and z are the Cartesian axes in which the conventional cell's unit vectors are a = (−1.000, 0.000, 0.000), b = (0.000, 1.000, 0.000), c = (0.000, 0.000, −1.000). Stresses are in GPa, and positive in tension.

| Strain | xx | yy | zz | yz | xz | xy | Energy (meV/atom) | Largest shift (Å) |
| --- | --- | --- | --- | --- | --- | --- | --- | --- |
| +xx | 2.159 | 1.190 | 1.058 | 0.000 | −0.081 | 0.000 | 0.628 | 0.005 |
| −xx | −2.272 | −1.243 | −1.107 | 0.000 | 0.107 | 0.000 | 0.650 | 0.005 |
| +yy | 1.188 | 2.137 | 1.115 | 0.000 | 0.006 | 0.000 | 0.621 | 0.008 |
| −yy | −1.246 | −2.224 | −1.175 | 0.000 | −0.008 | 0.000 | 0.638 | 0.008 |
| +zz | 1.061 | 1.108 | 1.831 | 0.000 | −0.046 | 0.000 | 0.533 | 0.027 |
| −zz | −1.106 | −1.179 | −1.973 | 0.000 | 0.016 | 0.000 | 0.561 | 0.022 |
| +yz | −0.001 | −0.018 | −0.020 | 0.798 | 0.003 | 0.038 | 0.231 | 0.009 |
| −yz | −0.001 | −0.018 | −0.020 | −0.798 | 0.003 | −0.038 | 0.231 | 0.009 |
| +xz | −0.108 | 0.004 | −0.047 | 0.000 | 0.636 | 0.000 | 0.185 | 0.010 |
| −xz | 0.080 | −0.009 | 0.017 | 0.000 | −0.633 | 0.000 | 0.184 | 0.010 |
| +xy | −0.018 | −0.019 | −0.001 | 0.038 | −0.005 | 0.832 | 0.241 | 0.007 |
| −xy | −0.018 | −0.019 | −0.001 | −0.038 | −0.005 | −0.832 | 0.241 | 0.007 |

Each column of the stiffness is the difference between two such stresses over 0.012. So C₁₁ = (2.159 − (−2.272))/0.012 = 369.2 GPa. Making the matrix symmetric and giving it the relaxed structure's symmetry changes no entry by more than 0.1 GPa.

| C (GPa) | xx | yy | zz | yz | xz | xy |
| --- | --- | --- | --- | --- | --- | --- |
| xx | 369.2 | 202.8 | 180.5 | 0.0 | −15.7 | 0.0 |
| yy | 202.8 | 363.4 | 190.7 | 0.0 | 1.2 | 0.0 |
| zz | 180.5 | 190.7 | 317.0 | 0.0 | −5.2 | 0.0 |
| yz | 0.0 | 0.0 | 0.0 | 133.0 | 0.0 | 6.3 |
| xz | −15.7 | 1.2 | −5.2 | 0.0 | 105.7 | 0.0 |
| xy | 0.0 | 0.0 | 0.0 | 6.3 | 0.0 | 138.6 |

Its least eigenvalue is 103.2 GPa, so it resists every strain. Its inverse is the compliance S, and one over the sum of S's upper left nine entries is the static bulk modulus under even pressure, 241.6 GPa.

### Grüneisen parameters

The force constants were calculated again in each of the twelve strained cells. A mode with eigenvector e and angular frequency ω then has γᵢ = −⟨e|∂D/∂εᵢ|e⟩/(2ω²) = −∂ln ω/∂εᵢ, where D is the dynamical matrix, and its volume parameter is the mean of γ along x, y and z. The optical modes at Γ are these. Each tensor is given the relaxed structure's symmetry, since a supercell can have less. Modes within 0.005 THz share their mean.

| Mode | THz | Mostly | γ xx | γ yy | γ zz | γ volume |
| --- | --- | --- | --- | --- | --- | --- |
| 4 | 1.37 | Pt 88% | 3.56 | 0.50 | 3.84 | 2.63 |
| 5 | 1.48 | Pt 79% | 3.54 | 0.36 | 3.04 | 2.32 |
| 6 | 1.49 | Pt 90% | −0.07 | 3.81 | 4.89 | 2.88 |
| 7 | 1.64 | Pt 80% | 0.13 | 3.58 | 2.91 | 2.21 |
| 8 | 1.85 | Pt 91% | 1.17 | 5.00 | 11.07 | 5.75 |
| 9 | 2.12 | Pt 98% | 2.84 | 1.42 | 3.38 | 2.55 |
| 10 | 2.25 | Pt 93% | 1.94 | 2.35 | 3.22 | 2.50 |
| 11 | 2.36 | Pt 86% | 3.20 | 0.98 | 4.07 | 2.75 |
| 12 | 2.48 | Pt 91% | 2.51 | 1.24 | 3.89 | 2.55 |
| 13 | 2.56 | Pt 96% | 1.14 | 4.19 | 3.62 | 2.99 |
| 14 | 2.59 | Pt 93% | 3.22 | 1.16 | 2.36 | 2.25 |
| 15 | 2.63 | Pt 90% | 3.17 | 0.98 | 2.91 | 2.35 |
| 16 | 2.71 | Pt 90% | 3.22 | 3.18 | 1.42 | 2.61 |
| 17 | 2.71 | Pt 91% | 3.22 | 3.18 | 1.42 | 2.61 |
| 18 | 2.77 | Pt 90% | 3.14 | 1.17 | 3.17 | 2.49 |
| 19 | 2.82 | Pt 90% | 1.34 | 2.84 | 3.37 | 2.52 |
| 20 | 2.83 | Pt 89% | 1.34 | 2.84 | 3.37 | 2.52 |
| 21 | 2.84 | Pt 93% | 3.15 | 3.65 | 0.71 | 2.50 |
| 22 | 2.93 | Pt 93% | 2.59 | 3.07 | 2.63 | 2.76 |
| 23 | 2.93 | Pt 95% | 2.59 | 3.07 | 2.63 | 2.76 |
| 24 | 2.97 | Pt 82% | 2.10 | 2.04 | 2.28 | 2.14 |
| 25 | 3.07 | Pt 95% | 3.13 | 1.59 | 2.47 | 2.40 |
| 26 | 3.07 | Pt 89% | 3.13 | 1.59 | 2.47 | 2.40 |
| 27 | 3.11 | Pt 80% | 2.44 | 4.63 | 1.91 | 2.99 |
| 28 | 3.14 | Pt 92% | 3.01 | 1.62 | 2.44 | 2.36 |
| 29 | 3.16 | Pt 83% | 3.08 | 3.55 | 0.80 | 2.47 |
| 30 | 3.20 | Pt 89% | 2.83 | 1.67 | 2.61 | 2.37 |
| 31 | 3.22 | Pt 90% | 2.69 | 3.35 | 0.83 | 2.29 |
| 32 | 3.29 | Pt 90% | 2.81 | 2.12 | 1.97 | 2.30 |
| 33 | 3.30 | Pt 92% | 2.84 | 1.90 | 1.77 | 2.17 |
| 34 | 3.36 | Pt 92% | 3.13 | 1.31 | 2.19 | 2.21 |
| 35 | 3.39 | Pt 83% | 1.57 | 4.20 | 2.66 | 2.81 |
| 36 | 3.40 | Pt 85% | 2.57 | 4.85 | 2.03 | 3.15 |
| 37 | 3.40 | Tc 65% | 2.57 | 4.85 | 2.03 | 3.15 |
| 38 | 3.50 | Pt 95% | 1.47 | 3.57 | 1.92 | 2.32 |
| 39 | 3.53 | Pt 92% | 2.61 | 2.39 | 1.90 | 2.30 |
| 40 | 3.59 | Pt 91% | 2.52 | 2.73 | 1.89 | 2.38 |
| 41 | 3.61 | Pt 95% | 3.14 | 2.39 | 1.99 | 2.51 |
| 42 | 3.61 | Pt 94% | 1.77 | 3.73 | 2.26 | 2.59 |
| 43 | 3.69 | Pt 87% | 3.24 | 1.66 | 1.95 | 2.28 |
| 44 | 3.78 | Pt 89% | 1.64 | 3.76 | 1.53 | 2.31 |
| 45 | 3.83 | Pt 90% | 2.66 | 1.93 | 2.25 | 2.28 |
| 46 | 3.89 | Pt 84% | 1.75 | 3.47 | 1.53 | 2.25 |
| 47 | 3.92 | Pt 90% | 2.97 | 2.08 | 1.92 | 2.32 |
| 48 | 3.99 | Pt 87% | 2.97 | 2.09 | 1.73 | 2.27 |
| 49 | 3.99 | Pt 78% | 2.24 | 3.44 | 1.47 | 2.38 |
| 50 | 4.06 | Pt 73% | 2.97 | 1.84 | 2.31 | 2.37 |
| 51 | 4.07 | Pt 80% | 2.43 | 2.47 | 2.24 | 2.38 |
| 52 | 4.11 | Pt 91% | 3.09 | 1.91 | 1.91 | 2.30 |
| 53 | 4.15 | Pt 76% | 1.97 | 3.96 | 1.63 | 2.52 |
| 54 | 4.18 | Pt 94% | 2.72 | 2.49 | 1.59 | 2.27 |
| 55 | 4.20 | Pt 90% | 3.07 | 1.99 | 1.96 | 2.34 |
| 56 | 4.30 | Pt 89% | 3.08 | 2.08 | 1.99 | 2.38 |
| 57 | 4.33 | Pt 84% | 2.76 | 1.92 | 2.31 | 2.33 |
| 58 | 4.35 | Pt 83% | 2.72 | 3.36 | 1.07 | 2.38 |
| 59 | 4.40 | Pt 90% | 2.93 | 1.86 | 2.12 | 2.30 |
| 60 | 4.41 | Pt 75% | 2.72 | 2.14 | 2.07 | 2.31 |
| 61 | 4.44 | Pt 61% | 2.59 | 3.85 | 0.98 | 2.47 |
| 62 | 4.48 | Pt 57% | 1.58 | 3.34 | 2.01 | 2.31 |
| 63 | 4.56 | Pt 82% | 2.77 | 2.37 | 1.70 | 2.28 |
| 64 | 4.59 | Pt 75% | 1.72 | 3.74 | 1.83 | 2.43 |
| 65 | 4.59 | Pt 72% | 2.56 | 1.86 | 1.85 | 2.09 |
| 66 | 4.64 | Pt 61% | 2.31 | 3.64 | 1.37 | 2.44 |
| 67 | 4.67 | Pt 89% | 3.26 | 1.78 | 1.80 | 2.28 |
| 68 | 4.67 | Pt 72% | 2.44 | 2.02 | 1.98 | 2.15 |
| 69 | 4.69 | Pt 56% | 2.27 | 3.60 | 1.50 | 2.46 |
| 70 | 4.82 | Pt 78% | 2.55 | 2.20 | 1.78 | 2.18 |
| 71 | 4.87 | Pt 54% | 2.97 | 1.97 | 1.81 | 2.25 |
| 72 | 4.89 | Pt 83% | 3.14 | 2.01 | 2.03 | 2.39 |
| 73 | 4.90 | Pt 66% | 2.47 | 3.19 | 1.92 | 2.53 |
| 74 | 4.93 | Tc 56% | 3.26 | 1.65 | 1.44 | 2.12 |
| 75 | 4.98 | Pt 75% | 2.10 | 3.14 | 1.92 | 2.39 |
| 76 | 4.99 | Pt 57% | 2.62 | 2.15 | 2.59 | 2.45 |
| 77 | 5.05 | Pt 67% | 2.76 | 2.04 | 2.49 | 2.43 |
| 78 | 5.07 | Gd 51% | 2.11 | 2.06 | 3.22 | 2.46 |
| 79 | 5.09 | Pt 52% | 2.26 | 3.72 | 1.58 | 2.52 |
| 80 | 5.14 | Pt 62% | 2.28 | 2.98 | 2.46 | 2.58 |
| 81 | 5.18 | Gd 50% | 2.44 | 2.22 | 2.51 | 2.39 |
| 82 | 5.22 | Pt 74% | 2.21 | 2.59 | 2.10 | 2.30 |
| 83 | 5.22 | Pt 55% | 2.21 | 2.59 | 2.10 | 2.30 |
| 84 | 5.33 | Pt 75% | 2.08 | 2.25 | 2.41 | 2.25 |
| 85 | 5.35 | Pt 52% | 2.62 | 1.94 | 1.76 | 2.11 |
| 86 | 5.44 | Pt 60% | 2.47 | 2.30 | 2.41 | 2.39 |
| 87 | 5.52 | Tc 74% | 1.28 | 3.93 | 1.34 | 2.18 |
| 88 | 5.60 | Tc 68% | 2.00 | 2.22 | 1.83 | 2.02 |
| 89 | 5.67 | Tc 74% | 3.12 | 1.14 | 1.67 | 1.97 |
| 90 | 5.70 | Tc 87% | 1.61 | 3.82 | 0.95 | 2.13 |
| 91 | 5.72 | Tc 74% | 2.16 | 1.13 | 2.02 | 1.77 |
| 92 | 5.82 | Tc 76% | 1.98 | 1.89 | 1.90 | 1.93 |
| 93 | 5.84 | Tc 79% | 1.01 | 3.47 | 1.61 | 2.03 |
| 94 | 5.87 | Tc 77% | 0.69 | 3.56 | 1.47 | 1.90 |
| 95 | 5.97 | Tc 85% | 1.44 | 1.79 | 2.22 | 1.82 |
| 96 | 6.08 | Tc 81% | 1.89 | 0.86 | 2.04 | 1.60 |
| 97 | 6.19 | Tc 84% | 1.93 | 1.37 | 1.91 | 1.73 |
| 98 | 6.31 | Tc 80% | 2.65 | 1.39 | 1.44 | 1.82 |
| 99 | 6.47 | Tc 87% | 2.22 | 1.60 | 1.82 | 1.88 |
| 100 | 6.59 | Tc 86% | 1.87 | 1.61 | 1.93 | 1.80 |
| 101 | 6.70 | Tc 84% | 1.99 | 1.57 | 1.74 | 1.77 |
| 102 | 6.83 | Tc 88% | 1.98 | 1.41 | 1.56 | 1.65 |

Over the whole mesh, with the branches numbered by frequency at each wave vector:

| Branch | Range (THz) | Mean γ | Its standard deviation | Heat capacity at 300 K (k) | Mostly |
| --- | --- | --- | --- | --- | --- |
| 1 | 0.26 to 1.69 | 3.70 | 1.13 | 0.996 | Pt 82% |
| 2 | 0.29 to 1.82 | 3.38 | 0.88 | 0.995 | Pt 83% |
| 3 | 0.59 to 1.98 | 3.28 | 0.81 | 0.994 | Pt 87% |
| 4 | 0.96 to 2.08 | 2.76 | 0.38 | 0.993 | Pt 88% |
| 5 | 1.13 to 2.28 | 2.80 | 0.57 | 0.992 | Pt 90% |
| 6 | 1.53 to 2.35 | 2.81 | 0.43 | 0.991 | Pt 91% |
| 7 | 1.68 to 2.40 | 2.60 | 0.23 | 0.991 | Pt 91% |
| 8 | 1.83 to 2.46 | 2.64 | 0.54 | 0.990 | Pt 90% |
| 9 | 1.91 to 2.51 | 2.53 | 0.18 | 0.989 | Pt 92% |
| 10 | 2.02 to 2.55 | 2.50 | 0.16 | 0.989 | Pt 91% |
| 11 | 2.11 to 2.58 | 2.49 | 0.14 | 0.988 | Pt 90% |
| 12 | 2.20 to 2.61 | 2.48 | 0.16 | 0.987 | Pt 90% |
| 13 | 2.30 to 2.68 | 2.49 | 0.16 | 0.987 | Pt 90% |
| 14 | 2.36 to 2.72 | 2.47 | 0.14 | 0.986 | Pt 91% |
| 15 | 2.39 to 2.74 | 2.44 | 0.16 | 0.986 | Pt 91% |
| 16 | 2.44 to 2.78 | 2.44 | 0.17 | 0.985 | Pt 91% |
| 17 | 2.50 to 2.81 | 2.45 | 0.18 | 0.985 | Pt 91% |
| 18 | 2.62 to 2.83 | 2.48 | 0.17 | 0.984 | Pt 91% |
| 19 | 2.70 to 2.85 | 2.47 | 0.18 | 0.984 | Pt 91% |
| 20 | 2.76 to 2.89 | 2.49 | 0.18 | 0.983 | Pt 90% |
| 21 | 2.82 to 2.93 | 2.47 | 0.17 | 0.983 | Pt 90% |
| 22 | 2.87 to 2.97 | 2.48 | 0.17 | 0.982 | Pt 91% |
| 23 | 2.90 to 3.01 | 2.44 | 0.15 | 0.982 | Pt 91% |
| 24 | 2.93 to 3.06 | 2.42 | 0.15 | 0.981 | Pt 90% |
| 25 | 2.97 to 3.11 | 2.40 | 0.12 | 0.981 | Pt 90% |
| 26 | 3.01 to 3.13 | 2.40 | 0.11 | 0.980 | Pt 90% |
| 27 | 3.03 to 3.17 | 2.40 | 0.12 | 0.980 | Pt 90% |
| 28 | 3.06 to 3.23 | 2.40 | 0.14 | 0.979 | Pt 90% |
| 29 | 3.09 to 3.25 | 2.41 | 0.17 | 0.979 | Pt 90% |
| 30 | 3.12 to 3.28 | 2.38 | 0.18 | 0.979 | Pt 89% |
| 31 | 3.14 to 3.32 | 2.38 | 0.19 | 0.978 | Pt 90% |
| 32 | 3.16 to 3.34 | 2.39 | 0.17 | 0.978 | Pt 89% |
| 33 | 3.19 to 3.38 | 2.39 | 0.15 | 0.977 | Pt 89% |
| 34 | 3.22 to 3.41 | 2.38 | 0.15 | 0.977 | Pt 89% |
| 35 | 3.25 to 3.45 | 2.39 | 0.16 | 0.976 | Pt 88% |
| 36 | 3.28 to 3.49 | 2.38 | 0.19 | 0.976 | Pt 88% |
| 37 | 3.30 to 3.52 | 2.35 | 0.18 | 0.975 | Pt 88% |
| 38 | 3.35 to 3.54 | 2.32 | 0.11 | 0.975 | Pt 89% |
| 39 | 3.38 to 3.58 | 2.31 | 0.11 | 0.974 | Pt 89% |
| 40 | 3.42 to 3.62 | 2.31 | 0.12 | 0.974 | Pt 89% |
| 41 | 3.45 to 3.65 | 2.29 | 0.10 | 0.973 | Pt 89% |
| 42 | 3.48 to 3.69 | 2.30 | 0.12 | 0.973 | Pt 89% |
| 43 | 3.53 to 3.73 | 2.30 | 0.10 | 0.972 | Pt 88% |
| 44 | 3.56 to 3.78 | 2.27 | 0.09 | 0.971 | Pt 89% |
| 45 | 3.60 to 3.84 | 2.26 | 0.07 | 0.971 | Pt 87% |
| 46 | 3.64 to 3.88 | 2.26 | 0.09 | 0.970 | Pt 87% |
| 47 | 3.71 to 3.92 | 2.28 | 0.08 | 0.969 | Pt 85% |
| 48 | 3.75 to 3.97 | 2.31 | 0.09 | 0.968 | Pt 85% |
| 49 | 3.81 to 4.01 | 2.31 | 0.09 | 0.968 | Pt 84% |
| 50 | 3.86 to 4.05 | 2.31 | 0.07 | 0.967 | Pt 83% |
| 51 | 3.91 to 4.10 | 2.31 | 0.07 | 0.966 | Pt 82% |
| 52 | 3.97 to 4.14 | 2.30 | 0.08 | 0.966 | Pt 81% |
| 53 | 4.05 to 4.17 | 2.28 | 0.09 | 0.965 | Pt 80% |
| 54 | 4.09 to 4.21 | 2.26 | 0.08 | 0.964 | Pt 80% |
| 55 | 4.13 to 4.26 | 2.25 | 0.08 | 0.963 | Pt 79% |
| 56 | 4.18 to 4.30 | 2.24 | 0.08 | 0.962 | Pt 79% |
| 57 | 4.23 to 4.34 | 2.24 | 0.08 | 0.962 | Pt 77% |
| 58 | 4.26 to 4.36 | 2.25 | 0.08 | 0.961 | Pt 77% |
| 59 | 4.33 to 4.42 | 2.26 | 0.07 | 0.960 | Pt 73% |
| 60 | 4.36 to 4.47 | 2.24 | 0.06 | 0.960 | Pt 72% |
| 61 | 4.41 to 4.49 | 2.27 | 0.07 | 0.959 | Pt 71% |
| 62 | 4.44 to 4.56 | 2.28 | 0.05 | 0.958 | Pt 70% |
| 63 | 4.49 to 4.58 | 2.30 | 0.06 | 0.957 | Pt 71% |
| 64 | 4.53 to 4.64 | 2.28 | 0.06 | 0.956 | Pt 70% |
| 65 | 4.56 to 4.69 | 2.26 | 0.06 | 0.956 | Pt 72% |
| 66 | 4.59 to 4.74 | 2.30 | 0.06 | 0.955 | Pt 70% |
| 67 | 4.61 to 4.77 | 2.29 | 0.07 | 0.954 | Pt 64% |
| 68 | 4.68 to 4.81 | 2.31 | 0.08 | 0.953 | Pt 63% |
| 69 | 4.70 to 4.85 | 2.34 | 0.08 | 0.953 | Pt 67% |
| 70 | 4.72 to 4.89 | 2.32 | 0.06 | 0.952 | Pt 70% |
| 71 | 4.77 to 4.95 | 2.37 | 0.08 | 0.951 | Pt 65% |
| 72 | 4.80 to 4.99 | 2.37 | 0.05 | 0.950 | Pt 64% |
| 73 | 4.83 to 5.05 | 2.38 | 0.08 | 0.949 | Pt 61% |
| 74 | 4.91 to 5.09 | 2.36 | 0.05 | 0.948 | Pt 59% |
| 75 | 4.95 to 5.12 | 2.36 | 0.06 | 0.947 | Pt 61% |
| 76 | 4.98 to 5.16 | 2.36 | 0.06 | 0.947 | Pt 62% |
| 77 | 5.01 to 5.19 | 2.38 | 0.06 | 0.946 | Pt 58% |
| 78 | 5.02 to 5.22 | 2.37 | 0.07 | 0.945 | Pt 53% |
| 79 | 5.08 to 5.27 | 2.37 | 0.07 | 0.944 | Pt 53% |
| 80 | 5.14 to 5.29 | 2.35 | 0.07 | 0.944 | Pt 60% |
| 81 | 5.18 to 5.34 | 2.31 | 0.08 | 0.943 | Pt 54% |
| 82 | 5.20 to 5.39 | 2.35 | 0.13 | 0.942 | Pt 54% |
| 83 | 5.24 to 5.45 | 2.41 | 0.11 | 0.941 | Pt 53% |
| 84 | 5.30 to 5.47 | 2.38 | 0.11 | 0.940 | Pt 49% |
| 85 | 5.35 to 5.50 | 2.37 | 0.15 | 0.940 | Pt 44% |
| 86 | 5.40 to 5.55 | 2.32 | 0.14 | 0.939 | Pt 54% |
| 87 | 5.45 to 5.59 | 2.19 | 0.14 | 0.938 | Pt 46% |
| 88 | 5.49 to 5.64 | 2.09 | 0.07 | 0.937 | Tc 64% |
| 89 | 5.51 to 5.70 | 2.13 | 0.07 | 0.935 | Tc 62% |
| 90 | 5.67 to 5.83 | 1.99 | 0.06 | 0.933 | Tc 75% |
| 91 | 5.72 to 5.89 | 1.96 | 0.12 | 0.931 | Tc 75% |
| 92 | 5.79 to 5.94 | 1.90 | 0.09 | 0.929 | Tc 72% |
| 93 | 5.85 to 6.07 | 1.98 | 0.08 | 0.928 | Tc 78% |
| 94 | 5.89 to 6.14 | 1.98 | 0.04 | 0.926 | Tc 79% |
| 95 | 5.97 to 6.19 | 1.97 | 0.06 | 0.924 | Tc 79% |
| 96 | 6.05 to 6.24 | 1.87 | 0.12 | 0.922 | Tc 81% |
| 97 | 6.19 to 6.35 | 1.89 | 0.11 | 0.920 | Tc 83% |
| 98 | 6.31 to 6.39 | 1.95 | 0.08 | 0.918 | Tc 80% |
| 99 | 6.39 to 6.47 | 1.90 | 0.02 | 0.916 | Tc 82% |
| 100 | 6.47 to 6.59 | 1.88 | 0.06 | 0.914 | Tc 82% |
| 101 | 6.57 to 6.70 | 1.88 | 0.08 | 0.912 | Tc 81% |
| 102 | 6.67 to 6.83 | 1.76 | 0.10 | 0.909 | Tc 84% |

### Expansion to first order

Warming at a fixed cell builds up a thermal pressure, positive in compression, whose slope with temperature is Σ c·γᵢ/V over the modes, where c is a mode's heat capacity. Letting the cell yield turns that into α = S·Σ c·γ/V. At 300 K, Cv = 2.8863 k per atom and V = 15.369 Å³ per atom, so Cv/V = 2.5928 MPa/K.

| Direction | γ, weighted by heat capacity | Thermal pressure's slope (MPa/K) | α (10⁻⁶/K) |
| --- | --- | --- | --- |
| xx | 2.381 | 6.174 | 7.79 |
| yy | 2.482 | 6.435 | 9.24 |
| zz | 2.183 | 5.661 | 7.86 |
| yz | 0.000 | 0.000 | 0.00 |
| xz | −0.072 | −0.187 | −0.33 |
| xy | 0.000 | 0.000 | 0.00 |

The first three add up to a volume coefficient of 24.9×10⁻⁶/K, and the shears are engineering strains. The tensor's principal values are 7.7, 8.0, 9.2×10⁻⁶/K. Zero-point motion alone swells the static cell by 0.24% in volume. The heat capacity at constant pressure adds T·V·α·C·α, which is 0.0508 k per atom at 300 K.

| T (K) | γ = αBV/Cv | α along a (10⁻⁶/K) | along b | along c | α volume | Volume over the static one (%) | Cp (J/(K mol of atoms)) |
| --- | --- | --- | --- | --- | --- | --- | --- |
| 30 | 2.640 | 0.64 | 0.88 | 2.26 | 3.79 | 0.247 | 3.208 |
| 40 | 2.524 | 1.59 | 1.94 | 3.34 | 6.88 | 0.252 | 6.099 |
| 50 | 2.461 | 2.60 | 3.08 | 4.22 | 9.90 | 0.260 | 9.008 |
| 75 | 2.387 | 4.60 | 5.40 | 5.69 | 15.68 | 0.293 | 14.732 |
| 100 | 2.358 | 5.79 | 6.82 | 6.51 | 19.13 | 0.337 | 18.225 |
| 125 | 2.343 | 6.50 | 7.67 | 6.99 | 21.16 | 0.387 | 20.329 |
| 150 | 2.334 | 6.94 | 8.20 | 7.29 | 22.43 | 0.442 | 21.656 |
| 200 | 2.326 | 7.42 | 8.78 | 7.61 | 23.81 | 0.558 | 23.153 |
| 250 | 2.322 | 7.66 | 9.07 | 7.77 | 24.50 | 0.679 | 23.941 |
| 300 | 2.319 | 7.79 | 9.24 | 7.86 | 24.89 | 0.803 | 24.420 |
| 350 | 2.318 | 7.87 | 9.34 | 7.91 | 25.13 | 0.928 | 24.745 |
| 400 | 2.317 | 7.93 | 9.41 | 7.95 | 25.29 | 1.054 | 24.986 |
| 450 | 2.316 | 7.97 | 9.45 | 7.98 | 25.39 | 1.180 | 25.176 |
| 500 | 2.316 | 7.99 | 9.48 | 7.99 | 25.47 | 1.308 | 25.334 |
| 600 | 2.315 | 8.03 | 9.53 | 8.02 | 25.58 | 1.563 | 25.594 |
| 700 | 2.315 | 8.05 | 9.55 | 8.03 | 25.64 | 1.819 | 25.811 |
| 800 | 2.315 | 8.07 | 9.57 | 8.04 | 25.68 | 2.076 | 26.006 |
| 900 | 2.315 | 8.07 | 9.58 | 8.05 | 25.71 | 2.333 | 26.188 |
| 1000 | 2.315 | 8.08 | 9.59 | 8.05 | 25.73 | 2.590 | 26.361 |

Under 30 K the mesh is too coarse for the few modes that count.

### The quasi-harmonic approximation over volume

At each of these volumes the cell's shape and the atoms were relaxed in the static potential, and the phonons were calculated again. Energies are in meV per atom, the static one being measured from the static minimum.

| Change (%) | Volume (Å³/atom) | Static energy | Static pressure (GPa) | Lowest mode (THz) | Mean (THz) | Phonons' free energy at 0 K | 300 K | 600 K | 900 K | In the fit |
| --- | --- | --- | --- | --- | --- | --- | --- | --- | --- | --- |
| −3.5 | 14.831 | 15.43 | 9.572 | 0.28 | 4.408 | 27.34 | −29.92 | −169.99 | −350.07 | yes |
| −2.0 | 15.062 | 4.86 | 5.191 | 0.27 | 4.261 | 26.43 | −32.72 | −175.43 | −358.17 | yes |
| −1.0 | 15.215 | 1.19 | 2.505 | 0.27 | 4.166 | 25.84 | −34.59 | −179.06 | −363.59 | yes |
| 0.0 | 15.369 | 0.00 | 0.000 | 0.26 | 4.073 | 25.27 | −36.47 | −182.71 | −369.03 | yes |
| 1.0 | 15.523 | 1.13 | −2.328 | 0.25 | 3.984 | 24.71 | −38.31 | −186.31 | −374.41 | yes |
| 2.0 | 15.676 | 4.41 | −4.484 | 0.24 | 3.898 | 24.18 | −40.14 | −189.87 | −379.73 | yes |
| 3.5 | 15.907 | 12.98 | −7.340 | 0.22 | 3.778 | 23.44 | −42.80 | −195.07 | −387.48 | yes |
| 5.0 | 16.138 | 25.10 | −9.488 | 0.21 | 3.695 | 22.92 | −44.57 | −198.53 | −392.65 | no |
| 7.0 | 16.445 | 45.74 | −11.946 | 0.18 | 3.570 | 22.15 | −47.82 | −204.92 | −402.22 | no |
| 9.5 | 16.829 | 77.95 | −14.873 | 0.18 | 3.415 | 21.18 | −51.84 | −212.82 | −414.03 | no |

Modes that are imaginary or under 0.1 THz are left out of the sums, and take their entropy with them. So the fit uses the longest run of volumes round the static one in which a real lowest mode keeps a third of its frequency, the share that is left out changes by under 0.05%, the cell relaxed, and the results lie on smooth curves.

The static energy is fitted by a third-order Birch–Murnaghan curve, which gives the calculated pressures within 0.07 GPa, and the phonons' free energy by a parabola, which misses it at 300 K by at most 0.022 meV per atom. Their sum F is least at the equilibrium volume. There B = V·∂²F/∂V², α = (∂s/∂V)/B with s the entropy, and Cp = Cv + T·V·B·α².

| T (K) | Volume (Å³/atom) | B (GPa) | α volume (10⁻⁶/K) | The same to first order | Cp (J/(K mol of atoms)) |
| --- | --- | --- | --- | --- | --- |
| 0 | 15.4062 | 238.9 | 0.0 | 0.0 | 0.000 |
| 50 | 15.4089 | 238.4 | 10.1 | 9.9 | 9.090 |
| 75 | 15.4140 | 237.7 | 15.9 | 15.7 | 14.819 |
| 100 | 15.4210 | 236.9 | 19.4 | 19.1 | 18.302 |
| 125 | 15.4288 | 236.0 | 21.5 | 21.2 | 20.396 |
| 150 | 15.4374 | 235.2 | 22.8 | 22.4 | 21.714 |
| 200 | 15.4557 | 233.4 | 24.4 | 23.8 | 23.200 |
| 250 | 15.4748 | 231.7 | 25.2 | 24.5 | 23.982 |
| 300 | 15.4947 | 229.9 | 25.8 | 24.9 | 24.458 |
| 350 | 15.5148 | 228.2 | 26.2 | 25.1 | 24.783 |
| 400 | 15.5353 | 226.4 | 26.6 | 25.3 | 25.026 |
| 450 | 15.5560 | 224.7 | 26.9 | 25.4 | 25.220 |
| 500 | 15.5770 | 222.9 | 27.1 | 25.5 | 25.384 |
| 600 | 15.6197 | 219.4 | 27.6 | 25.6 | 25.661 |
| 700 | 15.6633 | 215.8 | 28.1 | 25.6 | 25.901 |
| 800 | 15.7077 | 212.3 | 28.5 | 25.7 | 26.125 |
| 900 | 15.7529 | 208.8 | 29.0 | 25.7 | 26.341 |
| 1000 | 15.7988 | 205.2 | 29.4 | 25.7 | 26.554 |

### Error bars

The first-order calculation was repeated with a supercell of 1224 atoms, a mesh of 12×6×2 and strains of ±1.0%. Its lowest mode is 0.43 THz. At 300 K the two runs give the following.

| Run | α along a (10⁻⁶/K) | along b | along c | α volume | γ = αBV/Cv | Static B (GPa) | Cp (J/(K mol of atoms)) | Entropy (J/(K mol of atoms)) |
| --- | --- | --- | --- | --- | --- | --- | --- | --- |
| Main | 7.79 | 9.24 | 7.86 | 24.89 | 2.32 | 241.62 | 24.42 | 37.64 |
| Repeated | 7.83 | 9.21 | 7.81 | 24.84 | 2.32 | 241.69 | 24.42 | 37.64 |

The fit over volume was repeated without an outer volume.

| Fit | B (GPa) | α volume (10⁻⁶/K) |
| --- | --- | --- |
| All volumes | 229.93 | 25.80 |
| Without the smallest | 230.85 | 25.74 |
| Without the largest | 230.33 | 25.99 |

The potential was tested against r²SCAN+rVV10 (with parallel spins, and U = 2.60 eV on Gd, from the calculation of U) in a cell of 34 atoms of ordering F1-45, at rest and with every atom moved at random by about 0.06 Å along each axis, one way and then the opposite way. The part of the forces that changes sign is harmonic, and the part that keeps its sign is anharmonic.

| Part | DFT's rms force (eV/Å) | The potential's over DFT's, by least squares | Rms miss |
| --- | --- | --- | --- |
| Harmonic | 0.8000 | 1.01 | 6% |
| Anharmonic | 0.1309 | 0.98 | 13% |

Scaling each set of constants to match DFT gives a further row. The expansion goes as the cubic constants over the square of the harmonic ones, γ as their plain ratio, B as the harmonic ones, and the entropy as −1.5R times their logarithm.

| Value | Source | Arithmetic | Change |
| --- | --- | --- | --- |
| Volume expansion, first order (10⁻⁶/K) | supercell, mesh and strain | 24.84 − 24.89 | −0.05 |
| Volume expansion, first order (10⁻⁶/K) | the two theories | 25.80 − 24.89 | 0.91 |
| Volume expansion, first order (10⁻⁶/K) | the potential against DFT | 24.89 × (1.01²/0.98 − 1) | 1.02 |
| Volume expansion, quasi-harmonic over volume (10⁻⁶/K) | the two theories | 24.89 − 25.80 | −0.91 |
| Volume expansion, quasi-harmonic over volume (10⁻⁶/K) | the fit's range | 25.99 − 25.80 | 0.19 |
| Volume expansion, quasi-harmonic over volume (10⁻⁶/K) | the potential against DFT | 25.80 × (1.01²/0.98 − 1) | 1.06 |
| Grüneisen parameter, αBV/Cv | supercell, mesh and strain | 2.32 − 2.32 | 0.00 |
| Grüneisen parameter, αBV/Cv | the two theories | 0.91 × 0.0932, which is BV/Cv in 10⁶ K | 0.08 |
| Grüneisen parameter, αBV/Cv | the potential against DFT | 2.32 × (1.01/0.98 − 1) | 0.07 |
| Cp (J/(K mol of atoms)) | supercell, mesh and strain | 24.42 − 24.42 | 0.00 |
| Cp (J/(K mol of atoms)) | the expansion's bar | 2 × 1.37/24.89 × 0.42, which is Cp − Cv | 0.05 |
| Vibrational entropy (J/(K mol of atoms)) | supercell, mesh and strain | 37.64 − 37.64 | 0.00 |
| Vibrational entropy (J/(K mol of atoms)) | the potential against DFT | 1.5R × ln 1.01 | 0.12 |
| Static bulk modulus (GPa) | supercell, mesh and strain | 241.69 − 241.62 | 0.07 |
| Static bulk modulus (GPa) | the potential against DFT | 241.62 × (1/1.01 − 1) | −2.39 |
| Bulk modulus, quasi-harmonic over volume (GPa) | the fit's range | 230.85 − 229.93 | 0.92 |
| Bulk modulus, quasi-harmonic over volume (GPa) | the potential against DFT | 229.93 × (1/1.01 − 1) | −2.28 |

A value's bar is the root of the sum of the squares of its changes, and at least one in the last place that is printed.

## The polymorph's values

| At 300 K | Value | Error bar | The bar covers | Spread among orderings |
| --- | --- | --- | --- | --- |
| Volume expansion, first order (10⁻⁶/K) | 24.4 | ±1.4 | supercell, mesh and strain; the two theories; the potential against DFT | 0.3 |
| Volume expansion, quasi-harmonic over volume (10⁻⁶/K) | 25.2 | ±1.5 | the two theories; the fit's range; the potential against DFT | 0.4 |
| Grüneisen parameter, αBV/Cv | 2.27 | ±0.11 | supercell, mesh and strain; the two theories; the potential against DFT | 0.03 |
| Cp (J/(K mol of atoms)) | 24.37 | ±0.05 | supercell, mesh and strain; the expansion's bar | 0.03 |
| Vibrational entropy (J/(K mol of atoms)) | 37.38 | ±0.12 | supercell, mesh and strain; the potential against DFT | 0.17 |
| Static bulk modulus (GPa) | 241.3 | ±2.4 | supercell, mesh and strain; the potential against DFT | 0.2 |
| Bulk modulus, quasi-harmonic over volume (GPa) | 230.3 | ±2.4 | the fit's range; the potential against DFT | 0.3 |
| Cp (J/(g K)) | 0.143 | ±0.001 | supercell, mesh and strain; the expansion's bar | 0.000 |
| Debye temperature of the hot limit, from the mean square frequency (K) | 270 | not calculated | nothing | 3 |

The linear expansion of ordering F1-1 at 300 K, to first order and in 10⁻⁶/K, is:

| Run | Along a | Along b | Along c | Least principal value | Middle | Greatest |
| --- | --- | --- | --- | --- | --- | --- |
| Main | 7.0 | 8.9 | 8.3 | 7.0 | 8.3 | 8.9 |
| Repeated with other settings | 7.0 | 8.9 | 8.2 | 6.9 | 8.3 | 8.9 |

Each error bar is the weighted mean of the orderings' own. No bar covers anharmonicity beyond the quasi-harmonic level or the functional's error. The test against DFT enters only as overall ratios of the forces in a fixed cell, and strains nothing, so the potential's error can be far over these bars, most of all in the bulk modulus. The potential has no spins, so magnetic order, its heat capacity and its coupling to the lattice are left out. Values above room temperature assume that the phase survives. The electrons' heat capacity is left out.
